# Phonons of S1 in DFT: Ca2Sn5I2O6

Calculated with VASP (r²SCAN+rVV10) and phonopy.

## The displacements

| Run | Atom | Displacement (Å) | Energy above the undisplaced cell (meV) | Restoring force over displacement (eV/Å²) | Electronic steps |
| --- | --- | --- | --- | --- | --- |
| 1 | O 1 | −0.0115 0.0051 0.0156 | 1.46 | 6.249 | 15 |
| 2 | O 1 | −0.0087 0.0089 −0.0156 | 2.10 | 11.706 | 12 |
| 3 | O 1 | −0.0163 −0.0116 0.0001 | 2.25 | 11.799 | 14 |
| 4 | O 4 | −0.0115 0.0051 0.0156 | 3.37 | 16.068 | 13 |
| 5 | O 4 | −0.0087 0.0089 −0.0156 | 2.33 | 8.758 | 14 |
| 6 | O 4 | −0.0163 −0.0116 0.0001 | 0.91 | 7.380 | 15 |
| 7 | O 7 | −0.0115 0.0051 0.0156 | 1.67 | 7.769 | 14 |
| 8 | O 7 | −0.0087 0.0089 −0.0156 | 1.86 | 9.941 | 14 |
| 9 | O 7 | −0.0163 −0.0116 0.0001 | 2.53 | 12.968 | 16 |
| 10 | O 10 | −0.0115 0.0051 0.0156 | 4.17 | 21.695 | 13 |
| 11 | O 10 | −0.0087 0.0089 −0.0156 | 2.92 | 15.025 | 13 |
| 12 | O 10 | −0.0163 −0.0116 0.0001 | 1.69 | 5.466 | 15 |
| 13 | O 22 | −0.0115 0.0051 0.0156 | 1.57 | 6.715 | 16 |
| 14 | O 22 | −0.0087 0.0089 −0.0156 | 2.23 | 9.362 | 14 |
| 15 | O 22 | −0.0163 −0.0116 0.0001 | 1.87 | 11.129 | 19 |
| 16 | O 25 | −0.0115 0.0051 0.0156 | 1.11 | 7.044 | 17 |
| 17 | O 25 | −0.0087 0.0089 −0.0156 | 1.48 | 5.362 | 15 |
| 18 | O 25 | −0.0163 −0.0116 0.0001 | 1.70 | 10.212 | 16 |
| 19 | Ca 37 | −0.0115 0.0051 0.0156 | 1.26 | 6.949 | 14 |
| 20 | Ca 37 | −0.0087 0.0089 −0.0156 | 1.28 | 7.861 | 14 |
| 21 | Ca 37 | −0.0163 −0.0116 0.0001 | 1.35 | 6.442 | 15 |
| 22 | Ca 40 | −0.0115 0.0051 0.0156 | 1.95 | 9.850 | 14 |
| 23 | Ca 40 | −0.0087 0.0089 −0.0156 | 1.70 | 8.692 | 14 |
| 24 | Ca 40 | −0.0163 −0.0116 0.0001 | 1.36 | 6.892 | 18 |
| 25 | Ca 46 | −0.0115 0.0051 0.0156 | 1.46 | 7.389 | 14 |
| 26 | Ca 46 | −0.0087 0.0089 −0.0156 | 1.77 | 8.973 | 15 |
| 27 | Ca 46 | −0.0163 −0.0116 0.0001 | 1.75 | 8.865 | 14 |
| 28 | Sn 49 | −0.0115 0.0051 0.0156 | 4.50 | 22.601 | 13 |
| 29 | Sn 49 | −0.0087 0.0089 −0.0156 | 2.63 | 12.433 | 11 |
| 30 | Sn 49 | −0.0163 −0.0116 0.0001 | 1.49 | 10.171 | 15 |
| 31 | Sn 52 | −0.0115 0.0051 0.0156 | 2.54 | 10.949 | 14 |
| 32 | Sn 52 | −0.0087 0.0089 −0.0156 | 3.42 | 17.582 | 15 |
| 33 | Sn 52 | −0.0163 −0.0116 0.0001 | 2.16 | 9.809 | 15 |
| 34 | Sn 55 | −0.0115 0.0051 0.0156 | 3.35 | 14.322 | 14 |
| 35 | Sn 55 | −0.0087 0.0089 −0.0156 | 1.60 | 10.558 | 14 |
| 36 | Sn 55 | −0.0163 −0.0116 0.0001 | 2.74 | 12.762 | 17 |
| 37 | Sn 58 | −0.0115 0.0051 0.0156 | 0.51 | 3.842 | 14 |
| 38 | Sn 58 | −0.0087 0.0089 −0.0156 | 1.13 | 3.563 | 22 |
| 39 | Sn 58 | −0.0163 −0.0116 0.0001 | 2.38 | 10.303 | 16 |
| 40 | Sn 61 | −0.0115 0.0051 0.0156 | 2.07 | 11.019 | 14 |
| 41 | Sn 61 | −0.0087 0.0089 −0.0156 | 3.22 | 15.017 | 16 |
| 42 | Sn 61 | −0.0163 −0.0116 0.0001 | 1.70 | 8.434 | 17 |
| 43 | I 79 | −0.0115 0.0051 0.0156 | 1.28 | 3.146 | 17 |
| 44 | I 79 | −0.0087 0.0089 −0.0156 | 0.69 | 3.899 | 13 |
| 45 | I 79 | −0.0163 −0.0116 0.0001 | 0.91 | 1.876 | 15 |
| 46 | I 82 | −0.0115 0.0051 0.0156 | 0.09 | 1.323 | 15 |
| 47 | I 82 | −0.0087 0.0089 −0.0156 | 0.18 | 2.319 | 14 |
| 48 | I 82 | −0.0163 −0.0116 0.0001 | 0.19 | 2.156 | 14 |
| 49 | O 1 | 0.0115 −0.0051 −0.0156 | 0.94 | 5.921 | 14 |
| 50 | O 1 | 0.0087 −0.0089 0.0156 | 2.54 | 12.384 | 14 |
| 51 | O 1 | 0.0163 0.0116 −0.0001 | 2.51 | 12.192 | 13 |
| 52 | O 4 | 0.0115 −0.0051 −0.0156 | 2.83 | 15.305 | 19 |
| 53 | O 4 | 0.0087 −0.0089 0.0156 | 1.11 | 8.704 | 15 |
| 54 | O 4 | 0.0163 0.0116 −0.0001 | 2.04 | 7.558 | 17 |
| 55 | O 7 | 0.0115 −0.0051 −0.0156 | 1.39 | 7.608 | 15 |
| 56 | O 7 | 0.0087 −0.0089 0.0156 | 2.01 | 9.618 | 16 |
| 57 | O 7 | 0.0163 0.0116 −0.0001 | 2.74 | 13.530 | 19 |
| 58 | O 10 | 0.0115 −0.0051 −0.0156 | 4.57 | 22.453 | 15 |
| 59 | O 10 | 0.0087 −0.0089 0.0156 | 3.12 | 15.479 | 13 |
| 60 | O 10 | 0.0163 0.0116 −0.0001 | 0.50 | 5.502 | 15 |
| 61 | O 22 | 0.0115 −0.0051 −0.0156 | 1.14 | 6.968 | 14 |
| 62 | O 22 | 0.0087 −0.0089 0.0156 | 1.45 | 9.229 | 13 |
| 63 | O 22 | 0.0163 0.0116 −0.0001 | 2.53 | 10.962 | 16 |
| 64 | O 25 | 0.0115 −0.0051 −0.0156 | 1.64 | 6.829 | 13 |
| 65 | O 25 | 0.0087 −0.0089 0.0156 | 0.61 | 5.398 | 13 |
| 66 | O 25 | 0.0163 0.0116 −0.0001 | 2.45 | 10.766 | 15 |
| 67 | Ca 37 | 0.0115 −0.0051 −0.0156 | 1.51 | 7.085 | 16 |
| 68 | Ca 37 | 0.0087 −0.0089 0.0156 | 1.87 | 8.002 | 15 |
| 69 | Ca 37 | 0.0163 0.0116 −0.0001 | 1.20 | 6.457 | 15 |
| 70 | Sn 49 | 0.0115 −0.0051 −0.0156 | 4.24 | 21.242 | 17 |
| 71 | Sn 49 | 0.0087 −0.0089 0.0156 | 1.97 | 11.922 | 20 |
| 72 | Sn 49 | 0.0163 0.0116 −0.0001 | 2.60 | 10.456 | 15 |
| 73 | Sn 52 | 0.0115 −0.0051 −0.0156 | 1.94 | 11.704 | 17 |
| 74 | Sn 52 | 0.0087 −0.0089 0.0156 | 3.34 | 16.767 | 15 |
| 75 | Sn 52 | 0.0163 0.0116 −0.0001 | 1.81 | 10.275 | 15 |
| 76 | Sn 55 | 0.0115 −0.0051 −0.0156 | 2.09 | 13.103 | 13 |
| 77 | Sn 55 | 0.0087 −0.0089 0.0156 | 2.65 | 10.786 | 18 |
| 78 | Sn 55 | 0.0163 0.0116 −0.0001 | 2.16 | 12.068 | 14 |
| 79 | Sn 58 | 0.0115 −0.0051 −0.0156 | 1.00 | 3.929 | 15 |
| 80 | Sn 58 | 0.0087 −0.0089 0.0156 | 0.28 | 3.524 | 15 |
| 81 | Sn 58 | 0.0163 0.0116 −0.0001 | 1.55 | 9.526 | 14 |
| 82 | Sn 61 | 0.0115 −0.0051 −0.0156 | 2.31 | 11.098 | 14 |
| 83 | Sn 61 | 0.0087 −0.0089 0.0156 | 2.57 | 14.109 | 14 |
| 84 | Sn 61 | 0.0163 0.0116 −0.0001 | 1.68 | 8.849 | 19 |
| 85 | I 79 | 0.0115 −0.0051 −0.0156 | −0.08 | 3.038 | 15 |
| 86 | I 79 | 0.0087 −0.0089 0.0156 | 0.85 | 3.974 | 15 |
| 87 | I 79 | 0.0163 0.0116 −0.0001 | −0.21 | 1.833 | 14 |
| 88 | I 82 | 0.0115 −0.0051 −0.0156 | 0.40 | 1.270 | 15 |
| 89 | I 82 | 0.0087 −0.0089 0.0156 | 0.70 | 2.256 | 16 |
| 90 | I 82 | 0.0163 0.0116 −0.0001 | 0.63 | 2.168 | 14 |
| 91 | Ca 40 | 0.0115 −0.0051 −0.0156 | 1.96 | 9.847 | 17 |
| 92 | Ca 40 | 0.0087 −0.0089 0.0156 | 1.72 | 8.693 | 18 |
| 93 | Ca 40 | 0.0163 0.0116 −0.0001 | 1.36 | 6.897 | 15 |
| 94 | Ca 46 | 0.0115 −0.0051 −0.0156 | 1.46 | 7.391 | 13 |
| 95 | Ca 46 | 0.0087 −0.0089 0.0156 | 1.77 | 8.980 | 17 |
| 96 | Ca 46 | 0.0163 0.0116 −0.0001 | 1.75 | 8.858 | 15 |

## The run that the report quotes

```
DAV:   9    -0.152750173812E+04    0.79172E-03   -0.85387E-04  1952   0.140E-01    0.277E-02
DAV:  10    -0.152750158008E+04    0.15805E-03   -0.12963E-04  1840   0.106E-01    0.239E-02
DAV:  11    -0.152750152861E+04    0.51465E-04   -0.17865E-05  1168   0.542E-02    0.147E-02
DAV:  12    -0.152750134869E+04    0.17992E-03   -0.49670E-05  1304   0.672E-02    0.933E-03
DAV:  13    -0.152750136199E+04   -0.13300E-04   -0.12938E-05  1024   0.453E-02    0.696E-03
DAV:  14    -0.152750135396E+04    0.80307E-05   -0.46697E-06   832   0.185E-02    0.570E-03
DAV:  15    -0.152750135458E+04   -0.62271E-06   -0.13715E-06   768   0.194E-02
   1 F= -.15275014E+04 E0= -.15275014E+04  d E =-.288702E-36
```

```
  FREE ENERGIE OF THE ION-ELECTRON SYSTEM (eV)
  ---------------------------------------------------
  free  energy   TOTEN  =     -1527.50135458 eV

  energy  without entropy=    -1527.50135458  energy(sigma->0) =    -1527.50135458
 POSITION                                       TOTAL-FORCE (eV/Angst)
 -----------------------------------------------------------------------------------
    -16.42828     -2.46475     -8.04924         0.002034     -0.009692     -0.011737
    -15.29708      0.69903      1.68416         0.001025     -0.010210     -0.011697
     -6.99558      0.70311      1.68295        -0.014574      0.010828     -0.024946
     -8.11437      0.53375      5.96765         0.036997     -0.070397     -0.034280
    -17.54708     -2.63411     -3.76453         0.005072     -0.052296      0.006856
     -9.24558     -2.63003     -3.76574         0.004483     -0.052884      0.005896
    -11.30696     -0.98218     -6.29948        -0.001868     -0.006721     -0.007855
    -10.17575      2.18160      3.43391         0.003090     -0.010300     -0.006905
    -14.14585     -6.55368      3.47253         0.001304     -0.003176     -0.004956
     -6.52468     -0.68778      4.03901        -0.180434      0.036353      0.442230
    -15.96886     -3.85059     -5.67759         0.012138      0.034528      0.007750
    -14.83765     -0.68681      4.05581         0.011632      0.034465      0.007461
    -15.65893      2.61778      3.76938        -0.003771      0.052020     -0.005932
     -7.35743      2.62186      3.76817        -0.008048      0.047327      0.002232
    -16.79014     -0.54599     -5.96402        -0.003821      0.053257     -0.004886
    -10.75865      6.54143     -3.46889        -0.015471     -0.011230      0.000555
    -14.72876     -2.19384     -3.43028         0.001312      0.006478      0.008605
    -13.59755      0.96993      6.30312        -0.000047      0.005324      0.004877
    -10.06685      0.67456     -4.05217        -0.012709     -0.034258     -0.005129
     -8.93564      3.83834      5.68122        -0.009693     -0.036742     -0.007069
    -18.36835      0.67048     -4.05096        -0.011257     -0.034533     -0.006354
    -14.00933     -1.79405     -6.94145         0.004984     -0.037151      0.002141
    -12.87812      1.36972      2.79195         0.006173     -0.037653      0.001873
     -4.57662      1.37380      2.79074         0.011929     -0.018822      0.003647
    -14.80519     -0.01084     -1.56965        -0.004854     -0.016371      0.019705
     -6.50369     -0.00676     -1.57086        -0.006348     -0.019729      0.017705
    -17.64409     -5.58234      8.20236        -0.006409     -0.025143      0.018034
    -17.90893     -0.71536     -1.67931        -0.001073      0.009850      0.011221
     -9.60743     -0.71128     -1.68052        -0.003449      0.010500      0.010563
     -8.47622      2.45250      8.05287        -0.000222      0.002470      0.007035
    -20.32789     -1.38605     -2.78710        -0.008087      0.037307     -0.000193
    -12.02638     -1.38197     -2.78831        -0.005449      0.039332     -0.001417
    -10.89518      1.78181      6.94508         0.002217      0.035194     -0.002561
     -7.26041      5.57009     -8.19872         0.011844      0.023049     -0.020766
    -18.40081     -0.00549      1.57450         0.006806      0.020227     -0.019831
    -10.09931     -0.00141      1.57329         0.006234      0.021621     -0.017401
    -17.89916     -2.64421     -6.11955        -0.009011      0.017292     -0.005028
    -16.76795      0.51956      3.61385        -0.006794      0.018185     -0.003821
     -8.46645      0.52365      3.61264         0.014319      0.010993     -0.015507
    -13.01786     -1.58801     -4.86488         0.000599     -0.000938     -0.000748
    -11.88665      1.57576      4.86852        -0.003003      0.000710      0.000346
     -3.58515      1.57985      4.86730         0.003055     -0.000753     -0.008949
    -16.43805     -0.53590     -3.60900         0.005586     -0.018682      0.003398
     -8.13655     -0.53181     -3.61021         0.007927     -0.018139      0.003794
     -7.00534      2.63196      6.12318         0.006912     -0.007349      0.003579
     -0.00000      0.00000      0.00000        -0.001588      0.000271      0.004358
    -16.60300     -0.00817      0.00242        -0.000532     -0.000379      0.001029
     -8.30150     -0.00408      0.00121         0.005610      0.000329      0.004336
     -5.48162     -0.57315      2.36381         0.155756     -0.039630     -0.228901
    -22.08462     -0.58132      2.36623        -0.005713     -0.039198      0.005324
    -13.78312     -0.57723      2.36502        -0.005782     -0.038991      0.005644
    -11.90389      4.75895     -3.68866         0.025257      0.013092     -0.161493
    -15.87400     -3.97632     -3.65005         0.014224     -0.004903     -0.010305
    -14.74279     -0.81254      6.08335         0.015056     -0.003375     -0.009425
    -15.64526     -0.53554     -7.68408         0.007389      0.008949     -0.033116
    -14.51405      2.62824      2.04932         0.007336      0.010162     -0.032212
     -6.21255      2.63232      2.04811         0.012513     -0.001667     -0.036839
    -13.97434      1.87670     -1.67854         0.011490      0.007055      0.025331
     -5.67284      1.88079     -1.67975         0.015603      0.008173      0.026024
    -16.81324     -3.69479      8.09347         0.016038      0.012761      0.024563
     -9.81841      6.84828     -1.62827         0.011338      0.000448      0.021322
    -13.78851     -1.88700     -1.58966         0.006135     -0.004775      0.013537
     -5.48701     -1.88291     -1.59087         0.002318     -0.005351      0.018574
    -18.69195     -2.64457     -2.04447        -0.006790     -0.010281      0.031958
    -10.39045     -2.64049     -2.04568        -0.007041     -0.009834      0.032875
     -9.25924      0.52329      7.68771        -0.019414     -0.006842      0.044667
     -8.09126      3.68255     -8.08983        -0.036445     -0.005056     -0.021232
    -19.23166     -1.89304      1.68339        -0.015048     -0.010529     -0.024564
    -10.93016     -1.88895      1.68218        -0.013785     -0.012215     -0.026518
    -11.12139      0.56499     -2.36138         0.007380      0.035259     -0.006542
     -2.81988      0.56907     -2.36260         0.001948      0.042794     -0.004998
    -19.42289      0.56090     -2.36017         0.005288      0.039634     -0.005978
    -19.41749      1.87067      1.59451        -0.005564      0.003748     -0.013237
    -11.11599      1.87475      1.59329        -0.006568      0.003111     -0.014497
    -15.08610     -6.86053      1.63191        -0.012717     -0.002234     -0.011969
    -10.16172      0.80030     -6.07971        -0.014363      0.006640      0.007324
     -9.03051      3.96407      3.65368        -0.014321      0.006328      0.009188
    -13.00061     -4.77120      3.69230        -0.016001      0.002605      0.008895
    -13.85676      1.43824     -4.68086         0.031318      0.004707     -0.022355
     -5.55525      1.44232     -4.68207         0.031241      0.002145     -0.022807
    -16.69565     -4.13326      5.09115         0.030186      0.002413     -0.021460
     -7.88134     -2.87288      1.18499        -0.021224      0.001169     -0.007678
    -12.21273      5.85832      1.14759        -0.008621      0.002324     -0.007484
    -16.18284     -2.87696      1.18620        -0.017368      0.004372     -0.004811
     -8.72166      2.86471     -1.18257         0.015445     -0.002402      0.003635
    -12.69177     -5.87056     -1.14395         0.018442     -0.004056      0.003605
    -17.02317      2.86063     -1.18136         0.018697     -0.003884      0.004419
     -8.20885      4.12101     -5.08752        -0.028198     -0.002356      0.024661
    -19.34925     -1.45457      4.68571        -0.030869     -0.002807      0.022185
    -11.04775     -1.45049      4.68449        -0.029334     -0.001864      0.023429
 -----------------------------------------------------------------------------------
    total drift:                                0.000188     -0.000108     -0.003079
```

## Frequencies at the wave vectors that the supercell holds, in THz

(−0.333, 0.333, −0.333): 0.68 0.76 0.97 1.04 1.10 1.24 1.31 1.40 1.55 1.58 1.70 1.73 1.81 1.86 1.98 2.09 2.15 2.22 2.25 2.33 2.46 2.47 2.54 2.65 2.73 2.79 2.86 2.98 3.09 3.25 3.34 3.38 3.45 3.57 3.58 3.68 3.87 3.92 4.20 4.35 4.78 4.81 5.25 5.40 5.54 5.65 5.77 5.85 6.28 6.36 6.41 6.74 7.04 7.26 7.60 7.96 8.05 8.23 8.52 8.88 9.15 9.52 9.80 9.95 10.57 10.60 10.69 10.78 10.96 11.15 11.52 11.62 12.16 12.21 12.48 12.80 13.19 13.56 13.82 14.27 14.91 15.25 15.54 16.17 16.47 16.72 16.93 16.94 20.86 21.07

Further known sources of error: the phonons' missing dipole–dipole term.
